# A pull to the peak of the stress for F1-1: Y3Ga5B8O24

Its self-consistent runs. A gap that is reported also takes in k-points off these meshes
| Program | Functional | Cutoff (eV) | Cell | Å³/atom | k-points | Energy (eV) | Band edges on its mesh (eV) | Pressure (GPa) | Largest force (eV/Å) |
| --- | --- | --- | --- | --- | --- | --- | --- | --- | --- |
| Our DFT code | r2scan+rvv10 | 500 | Y3Ga5B8O24 | 9.731 | 26 | −45457.53989 | 6.8859 11.9143 | −1.076 | 0.0006 |
| Our DFT code | r2scan+rvv10 | 500 | Y3Ga5B8O24 | 9.829 | 26 | −45457.49504 | 6.7424 11.6713 | −3.111 | 0.0005 |
| Our DFT code | r2scan+rvv10 | 500 | Y3Ga5B8O24 | 9.829 | 26 | −45457.49678 | 6.7598 11.6996 | −2.831 | 0.0009 |
| Our DFT code | r2scan+rvv10 | 500 | Y3Ga5B8O24 | 9.731 | 26 | −45457.51067 | 6.8995 11.9041 | −1.024 | 0.0008 |
| Our DFT code | r2scan+rvv10 | 500 | Y3Ga5B8O24 | 9.731 | 26 | −45457.52974 | 6.8869 11.9189 | −0.724 | 0.0006 |
| Our DFT code | r2scan+rvv10 | 500 | Y3Ga5B8O24 | 9.731 | 26 | −45457.51595 | 6.8939 11.9197 | −0.994 | 0.0012 |
| Our DFT code | r2scan+rvv10 | 500 | Y3Ga5B8O24 | 9.714 | 26 | −45457.54379 | 6.9068 11.9506 | −0.716 | 0.0019 |
| Our DFT code | r2scan+rvv10 | 500 | Y3Ga5B8O24 | 9.780 | 26 | −45457.17931 | 6.8550 11.7525 | −1.130 | 0.0004 |
| Our DFT code | r2scan+rvv10 | 500 | Y3Ga5B8O24 | 9.854 | 26 | −45457.19338 | 6.7541 11.5818 | −2.541 | 0.0017 |
| Our DFT code | r2scan+rvv10 | 500 | Y3Ga5B8O24 | 9.851 | 26 | −45457.19343 | 6.7589 11.5908 | −2.479 | 0.0014 |
| Our DFT code | r2scan+rvv10 | 500 | Y3Ga5B8O24 | 10.019 | 26 | −45456.26749 | 6.6412 11.2408 | −3.298 | 0.0110 |
| Our DFT code | r2scan+rvv10 | 500 | Y3Ga5B8O24 | 10.046 | 26 | −45456.27066 | 6.6090 11.1870 | −3.764 | 0.0062 |
| Our DFT code | r2scan+rvv10 | 500 | Y3Ga5B8O24 | 10.227 | 26 | −45455.21255 | 6.5415 10.9875 | −2.733 | 0.0084 |
| Our DFT code | r2scan+rvv10 | 500 | Y3Ga5B8O24 | 10.289 | 26 | −45455.22693 | 6.4680 10.8826 | −3.683 | 0.0141 |
| Our DFT code | r2scan+rvv10 | 500 | Y3Ga5B8O24 | 10.298 | 26 | −45455.22743 | 6.4605 10.8727 | −3.796 | 0.0080 |
| Our DFT code | r2scan+rvv10 | 500 | Y3Ga5B8O24 | 10.540 | 26 | −45454.18075 | 6.1567 10.4678 | −3.907 | 0.0050 |
| Our DFT code | r2scan+rvv10 | 500 | Y3Ga5B8O24 | 10.535 | 26 | −45454.18470 | 6.1759 10.4686 | −3.889 | 0.0049 |
| Our DFT code | r2scan+rvv10 | 500 | Y3Ga5B8O24 | 10.527 | 26 | −45454.18448 | 6.1902 10.4764 | −3.802 | 0.0030 |
| Our DFT code | r2scan+rvv10 | 500 | Y3Ga5B8O24 | 10.746 | 26 | −45453.19513 | 5.9305 10.0632 | −3.561 | 0.0023 |
| Our DFT code | r2scan+rvv10 | 500 | Y3Ga5B8O24 | 10.743 | 26 | −45453.20407 | 5.9780 10.0390 | −3.771 | 0.0059 |
| Our DFT code | r2scan+rvv10 | 500 | Y3Ga5B8O24 | 10.679 | 26 | −45453.22100 | 6.1619 10.0260 | −3.939 | 0.0038 |
| Our DFT code | r2scan+rvv10 | 500 | Y3Ga5B8O24 | 10.625 | 26 | −45453.27365 | 6.2437 10.1006 | −3.918 | 0.0047 |
| Our DFT code | r2scan+rvv10 | 500 | Y3Ga5B8O24 | 10.457 | 26 | −45453.60142 | 6.1470 10.4241 | −2.438 | 0.0059 |
| Our DFT code | r2scan+rvv10 | 500 | Y3Ga5B8O24 | 10.298 | 26 | −45453.72378 | 6.3281 10.7972 | −0.478 | 0.0038 |
| Our DFT code | r2scan+rvv10 | 500 | Y3Ga5B8O24 | 10.422 | 26 | −45453.83428 | 6.2158 10.4974 | −2.228 | 0.0081 |
| Our DFT code | r2scan+rvv10 | 500 | Y3Ga5B8O24 | 10.451 | 26 | −45453.87253 | 6.1983 10.4496 | −2.613 | 0.0065 |
| Our DFT code | r2scan+rvv10 | 500 | Y3Ga5B8O24 | 10.445 | 26 | −45453.87269 | 6.2024 10.4578 | −2.543 | 0.0034 |
| Our DFT code | r2scan+rvv10 | 500 | Y3Ga5B8O24 | 10.444 | 26 | −45453.87264 | 6.2039 10.4599 | −2.520 | 0.0072 |
| Our DFT code | r2scan+rvv10 | 500 | Y3Ga5B8O24 | 9.950 | 26 | −45456.77858 | 6.6481 11.3508 | −3.458 | 0.0098 |
| Our DFT code | r2scan+rvv10 | 500 | Y3Ga5B8O24 | 9.946 | 26 | −45456.77874 | 6.6529 11.3620 | −3.365 | 0.0035 |
| Our DFT code | r2scan+rvv10 | 500 | Y3Ga5B8O24 | 10.173 | 26 | −45455.74554 | 6.5745 11.0493 | −3.749 | 0.0041 |
| Our DFT code | r2scan+rvv10 | 500 | Y3Ga5B8O24 | 10.174 | 26 | −45455.74607 | 6.5744 11.0514 | −3.756 | 0.0085 |
| Our DFT code | r2scan+rvv10 | 500 | Y3Ga5B8O24 | 9.996 | 26 | −45456.53227 | 6.6167 11.2614 | −3.685 | 0.0059 |
